# Ordering by a cluster expansion and Monte Carlo: ScTl8FeBr12Cl2

DFT here is VASP in r²SCAN+rVV10.

## The cells

The lattice of ScTl8FeBr12Cl2 (F1), in its primitive cell (Å, degrees and fractional coordinates), with the shared sites' fillings Cl 0.143, Br 0.857; Sc 0.5, Fe 0.5
P2_1/m; a 7.116, b 15.731, c 13.287, α 90.0, β 90.7, γ 90.0
Cl/Br 0.478 0.559 0.309
Cl/Br 0.011 0.077 0.657
Cl/Br 0.989 0.577 0.343
Cl/Br 0.522 0.059 0.691
Sc/Fe 0.194 0.470 0.247
Sc/Fe 0.806 0.970 0.753
Sc/Fe 0.806 0.530 0.753
Sc/Fe 0.194 0.030 0.247
Cl/Br 0.840 0.069 0.909
Cl/Br 0.247 0.112 0.402
Cl/Br 0.247 0.388 0.402
Cl/Br 0.840 0.431 0.909
Cl/Br 0.160 0.569 0.091
Cl/Br 0.753 0.612 0.598
Cl/Br 0.753 0.888 0.598
Cl/Br 0.160 0.931 0.091
Cl/Br 0.898 0.382 0.214
Cl/Br 0.522 0.441 0.691
Cl/Br 0.619 0.615 0.868
Cl/Br 0.102 0.882 0.786
Cl/Br 0.989 0.923 0.343
Cl/Br 0.898 0.118 0.214
Cl/Br 0.011 0.423 0.657
Cl/Br 0.381 0.385 0.132
Cl/Br 0.102 0.618 0.786
Cl/Br 0.478 0.941 0.309
Cl/Br 0.619 0.885 0.868
Cl/Br 0.381 0.115 0.132
Cl/Br 0.298 0.750 0.472
Cl/Br 0.705 0.750 0.153
Cl/Br 0.702 0.250 0.528
Cl/Br 0.295 0.250 0.847
Tl 0.303 0.044 0.896
Tl 0.744 0.055 0.457
Tl 0.744 0.445 0.457
Tl 0.303 0.456 0.896
Tl 0.697 0.544 0.104
Tl 0.256 0.555 0.543
Tl 0.256 0.945 0.543
Tl 0.697 0.956 0.104
Tl 0.277 0.250 0.603
Tl 0.045 0.250 0.047
Tl 0.723 0.750 0.397
Tl 0.955 0.750 0.953
Tl 0.554 0.250 0.298
Tl 0.758 0.250 0.765
Tl 0.446 0.750 0.702
Tl 0.242 0.750 0.235

The last line of VASP's OSZICAR on the fine mesh, in eV for the primitive cell
O2, 48 atoms: 1 F= -.12906812E+04 E0= -.12906812E+04  d E =-.678348E-36  mag=    10.0000
O3, 48 atoms: 1 F= -.12906809E+04 E0= -.12906809E+04  d E =-.160209E-25  mag=    10.0000
F1-131, 48 atoms: 1 F= -.12906756E+04 E0= -.12906756E+04  d E =-.131598E-37  mag=    10.0000
O5, 48 atoms: 1 F= -.12906664E+04 E0= -.12906664E+04  d E =-.519715E-25  mag=    10.0001
O6, 48 atoms: 1 F= -.12906603E+04 E0= -.12906603E+04  d E =-.585236E-35  mag=    10.0000
O8, 48 atoms: 1 F= -.12905790E+04 E0= -.12905790E+04  d E =-.241213E-26  mag=    10.0000
O9, 48 atoms: 1 F= -.12905747E+04 E0= -.12905747E+04  d E =-.103028E-23  mag=    10.0000
O10, 48 atoms: 1 F= -.12905719E+04 E0= -.12905719E+04  d E =-.809126E-25  mag=    10.0001
O11, 48 atoms: 1 F= -.12905302E+04 E0= -.12905302E+04  d E =-.774248E-28  mag=    10.0000
F1-1970, 48 atoms: 1 F= -.12905004E+04 E0= -.12905004E+04  d E =-.237535E-22  mag=    10.0000
O13, 48 atoms: 1 F= -.12904880E+04 E0= -.12904880E+04  d E =-.114138E-15  mag=    10.0000
O14, 48 atoms: 1 F= -.12904680E+04 E0= -.12904680E+04  d E =-.325679E-33  mag=    10.0000

Orderings in DFT, in meV per atom from the lowest. Those without an earlier name are named O with their rank
| Ordering | Atoms | Space group | Volume (Å³/atom) | Gap in r²SCAN+rVV10 (eV) | DFT | Predicted with it left out |
| --- | --- | --- | --- | --- | --- | --- |
| F1-1 | 48 | P2_1 | 31.25 | 1.090 | 0.00 | −0.12 |
| O2 | 48 | P1 | 31.26 | 1.081 | 1.66 | 1.87 |
| O3 | 48 | P1 | 31.27 | 1.118 | 1.66 | 2.38 |
| F1-131 | 48 | P1 | 31.25 | 1.059 | 1.77 | 1.44 |
| O5 | 48 | P1 | 31.26 | 1.003 | 1.96 | 2.42 |
| O6 | 48 | P1 | 31.33 | 1.089 | 2.09 | 2.29 |
| F1-833 | 48 | P1 | 31.30 | 0.996 | 3.31 | 3.78 |
| O8 | 48 | P1 | 31.36 | 1.050 | 3.79 | 3.42 |
| O9 | 48 | P1 | 31.38 | 1.000 | 3.88 | 4.24 |
| O10 | 48 | P1 | 31.27 | 1.066 | 3.93 | 3.46 |
| O11 | 48 | P1 | 31.26 | 1.115 | 4.80 | 5.08 |
| F1-1970 | 48 | P1 | 31.42 | 1.063 | 5.42 | 5.27 |
| O13 | 48 | P1 | 31.31 | 1.100 | 5.68 | 4.57 |
| O14 | 48 | P1 | 31.39 | 1.015 | 6.10 | 5.96 |
| F1-SQS | 48 | P1 | 31.47 | 1.068 | 7.48 | 7.62 |

## The lowest new orderings as DFT relaxed them

O2: a 7.111, b 13.333, c 15.826, α 90.1, β 90.0, γ 90.8
Br 0.527 0.695 0.436
Br 0.981 0.343 0.914
Br 0.009 0.659 0.416
Br 0.476 0.309 0.933
Fe 0.810 0.756 0.521
Sc 0.185 0.243 0.024
Sc 0.188 0.249 0.480
Fe 0.810 0.754 0.977
Br 0.159 0.085 0.920
Br 0.742 0.598 0.883
Br 0.746 0.599 0.616
Br 0.155 0.088 0.580
Br 0.845 0.911 0.424
Br 0.260 0.405 0.379
Br 0.254 0.402 0.122
Br 0.845 0.909 0.075
Br 0.103 0.787 0.609
Cl 0.466 0.307 0.564
Br 0.384 0.132 0.376
Cl 0.898 0.208 0.106
Br 0.013 0.659 0.082
Br 0.102 0.785 0.889
Cl 0.990 0.342 0.580
Br 0.622 0.867 0.619
Cl 0.901 0.214 0.395
Br 0.530 0.692 0.065
Br 0.386 0.128 0.125
Br 0.620 0.865 0.880
Br 0.714 0.525 0.252
Br 0.291 0.853 0.250
Br 0.288 0.475 0.748
Br 0.690 0.151 0.748
Tl 0.692 0.100 0.950
Tl 0.262 0.543 0.939
Tl 0.256 0.544 0.559
Tl 0.688 0.104 0.548
Tl 0.308 0.901 0.450
Tl 0.734 0.454 0.444
Tl 0.739 0.458 0.060
Tl 0.307 0.897 0.049
Tl 0.726 0.396 0.743
Tl 0.952 0.952 0.749
Tl 0.281 0.607 0.250
Tl 0.038 0.051 0.252
Tl 0.446 0.703 0.749
Tl 0.241 0.236 0.750
Tl 0.575 0.294 0.250
Tl 0.766 0.765 0.249
Energy 1.66 meV per atom.

O3: a 7.114, b 13.361, c 15.793, α 90.0, β 90.0, γ 91.0
Br 0.535 0.697 0.439
Br 0.983 0.338 0.916
Br 0.017 0.662 0.416
Br 0.467 0.306 0.936
Fe 0.821 0.757 0.523
Fe 0.185 0.245 0.021
Sc 0.181 0.247 0.478
Sc 0.814 0.750 0.979
Br 0.151 0.089 0.924
Br 0.738 0.592 0.881
Br 0.768 0.600 0.617
Br 0.143 0.089 0.581
Br 0.857 0.911 0.424
Br 0.247 0.407 0.380
Br 0.247 0.401 0.117
Br 0.850 0.910 0.080
Br 0.121 0.791 0.607
Br 0.481 0.308 0.566
Cl 0.358 0.139 0.380
Br 0.892 0.212 0.110
Cl 0.003 0.655 0.080
Br 0.118 0.784 0.887
Cl 0.996 0.345 0.580
Cl 0.649 0.858 0.616
Br 0.870 0.211 0.391
Br 0.516 0.690 0.068
Br 0.373 0.135 0.121
Br 0.622 0.868 0.875
Br 0.706 0.524 0.251
Br 0.308 0.852 0.251
Br 0.293 0.476 0.749
Br 0.694 0.148 0.748
Tl 0.689 0.100 0.950
Tl 0.256 0.542 0.940
Tl 0.259 0.544 0.559
Tl 0.672 0.091 0.550
Tl 0.325 0.906 0.450
Tl 0.745 0.459 0.442
Tl 0.740 0.453 0.061
Tl 0.315 0.903 0.049
Tl 0.730 0.394 0.742
Tl 0.957 0.951 0.749
Tl 0.269 0.606 0.243
Tl 0.045 0.048 0.252
Tl 0.457 0.704 0.743
Tl 0.238 0.237 0.751
Tl 0.543 0.296 0.253
Tl 0.760 0.764 0.253
Energy 1.66 meV per atom.

## Every temperature

Canonical Monte Carlo (mchammer), cooling 16 boxes of 6×2×4 cells with 1536 shared sites, for about 214 kept sweeps at each temperature. Energies are from the lowest ordering in DFT, and ± is the standard error over the boxes. Vibrations are left out. The random limit has 7.13 meV per atom (its height over that ordering's fitted energy varies by ± 0.33 over refits), and an entropy of 0.2970 k per atom, from which the rest is integrated. Its error grows on cooling, and can take it below zero
| T (K) | Energy (meV/atom) | Heat capacity (k per shared site) | Entropy (k/atom) | Free energy (meV/atom) |
| --- | --- | --- | --- | --- |
| 40000 | 6.91 ± 0.01 | 0.000 ± 0.000 | 0.2970 | −1016.70 |
| 16000 | 6.81 ± 0.01 | 0.000 ± 0.000 | 0.2969 | −402.57 |
| 9000 | 6.64 ± 0.01 | 0.001 ± 0.000 | 0.2967 | −223.50 |
| 6000 | 6.49 ± 0.01 | 0.001 ± 0.000 | 0.2965 | −146.81 |
| 4000 | 6.24 ± 0.01 | 0.003 ± 0.000 | 0.2959 | −95.75 |
| 3000 | 5.99 ± 0.01 | 0.005 ± 0.000 | 0.2951 | −70.29 |
| 2400 | 5.78 ± 0.01 | 0.008 ± 0.000 | 0.2941 | −55.05 |
| 2000 | 5.55 ± 0.01 | 0.011 ± 0.000 | 0.2929 | −44.93 |
| 1700 | 5.33 ± 0.01 | 0.014 ± 0.000 | 0.2915 | −37.38 |
| 1450 | 5.09 ± 0.01 | 0.018 ± 0.001 | 0.2897 | −31.11 |
| 1200 | 4.77 ± 0.01 | 0.026 ± 0.001 | 0.2869 | −24.90 |
| 1050 | 4.54 ± 0.01 | 0.030 ± 0.001 | 0.2845 | −21.21 |
| 900 | 4.22 ± 0.01 | 0.038 ± 0.001 | 0.2807 | −17.55 |
| 780 | 3.91 ± 0.00 | 0.047 ± 0.002 | 0.2764 | −14.67 |
| 680 | 3.62 ± 0.00 | 0.057 ± 0.002 | 0.2718 | −12.31 |
| 600 | 3.34 ± 0.01 | 0.064 ± 0.002 | 0.2666 | −10.45 |
| 520 | 3.01 ± 0.00 | 0.071 ± 0.002 | 0.2598 | −8.63 |
| 450 | 2.68 ± 0.00 | 0.091 ± 0.003 | 0.2520 | −7.09 |
| 390 | 2.36 ± 0.00 | 0.105 ± 0.004 | 0.2429 | −5.81 |
| 340 | 2.05 ± 0.00 | 0.110 ± 0.003 | 0.2331 | −4.78 |
| 300 | 1.80 ± 0.00 | 0.115 ± 0.003 | 0.2239 | −3.99 |
| 260 | 1.51 ± 0.00 | 0.128 ± 0.001 | 0.2121 | −3.24 |
| 250 | 1.44 ± 0.00 | 0.126 ± 0.002 | 0.2086 | −3.06 |
| 240 | 1.37 ± 0.00 | 0.130 ± 0.001 | 0.2052 | −2.88 |
| 230 | 1.29 ± 0.00 | 0.131 ± 0.002 | 0.2014 | −2.70 |
| 225 | 1.25 ± 0.00 | 0.130 ± 0.001 | 0.1995 | −2.62 |
| 220 | 1.21 ± 0.00 | 0.131 ± 0.001 | 0.1975 | −2.53 |
| 210 | 1.14 ± 0.00 | 0.132 ± 0.001 | 0.1934 | −2.36 |
| 200 | 1.06 ± 0.00 | 0.130 ± 0.001 | 0.1891 | −2.20 |
| 195 | 1.02 ± 0.00 | 0.133 ± 0.002 | 0.1869 | −2.12 |
| 190 | 0.98 ± 0.00 | 0.132 ± 0.002 | 0.1845 | −2.04 |
| 180 | 0.91 ± 0.00 | 0.133 ± 0.002 | 0.1797 | −1.88 |
| 170 | 0.83 ± 0.00 | 0.128 ± 0.002 | 0.1749 | −1.73 |
| 160 | 0.76 ± 0.00 | 0.127 ± 0.002 | 0.1696 | −1.58 |
| 145 | 0.65 ± 0.00 | 0.120 ± 0.002 | 0.1615 | −1.36 |
| 125 | 0.52 ± 0.00 | 0.111 ± 0.003 | 0.1495 | −1.10 |
| 105 | 0.39 ± 0.00 | 0.108 ± 0.003 | 0.1363 | −0.85 |
| 90 | 0.30 ± 0.00 | 0.097 ± 0.003 | 0.1260 | −0.68 |
| 75 | 0.22 ± 0.00 | 0.093 ± 0.003 | 0.1144 | −0.52 |
| 62 | 0.14 ± 0.00 | 0.078 ± 0.002 | 0.1020 | −0.40 |
| 50 | 0.08 ± 0.00 | 0.073 ± 0.003 | 0.0891 | −0.30 |
| 40 | 0.04 ± 0.00 | 0.067 ± 0.005 | 0.0784 | −0.23 |

Order of Cl/Br in those boxes. α is the Warren–Cowley parameter of a shell, with its number of neighbours: negative where unlike neighbours are commoner than by chance. The strongest wave's share of the occupations' variance, and the correlation beyond a quarter of the box along each axis (a root mean square), are near 0 without long-range order. Both leave out the order that comes from each element's preference for kinds of site, which the next table has, so they are also 0 in a crystal that is fully ordered in that way
| T (K) | α at 3.36 Å (0.571) | α at 3.60 Å (2.86) | α at 3.90 Å (1.86) | α at 4.28 Å (2.43) | α at 4.50 Å (0.286) | Strongest wave | Far along a | Far along b | Far along c |
| --- | --- | --- | --- | --- | --- | --- | --- | --- | --- |
| 40000 | −0.005 | −0.008 | 0.002 | 0.002 | −0.005 | 0.058 | 0.03 | 0.03 | 0.03 |
| 16000 | 0.001 | −0.011 | 0.003 | 0.006 | 0.001 | 0.058 | 0.03 | 0.03 | 0.03 |
| 9000 | −0.007 | −0.023 | 0.001 | 0.017 | 0.000 | 0.057 | 0.03 | 0.03 | 0.03 |
| 6000 | −0.010 | −0.036 | 0.006 | 0.029 | 0.007 | 0.058 | 0.03 | 0.03 | 0.03 |
| 4000 | −0.009 | −0.053 | 0.006 | 0.042 | 0.013 | 0.057 | 0.03 | 0.03 | 0.03 |
| 3000 | −0.005 | −0.068 | 0.007 | 0.054 | 0.016 | 0.058 | 0.03 | 0.03 | 0.03 |
| 2400 | −0.013 | −0.083 | 0.009 | 0.061 | 0.014 | 0.058 | 0.03 | 0.03 | 0.03 |
| 2000 | −0.008 | −0.098 | 0.007 | 0.073 | 0.026 | 0.057 | 0.03 | 0.03 | 0.03 |
| 1700 | −0.007 | −0.107 | 0.008 | 0.080 | 0.035 | 0.057 | 0.03 | 0.03 | 0.03 |
| 1450 | −0.002 | −0.124 | 0.005 | 0.096 | 0.045 | 0.057 | 0.03 | 0.03 | 0.03 |
| 1200 | −0.005 | −0.143 | 0.003 | 0.106 | 0.054 | 0.057 | 0.03 | 0.03 | 0.03 |
| 1050 | 0.011 | −0.153 | 0.004 | 0.117 | 0.072 | 0.057 | 0.03 | 0.03 | 0.03 |
| 900 | 0.013 | −0.172 | −0.003 | 0.128 | 0.091 | 0.057 | 0.03 | 0.03 | 0.03 |
| 780 | 0.025 | −0.189 | −0.007 | 0.142 | 0.114 | 0.057 | 0.03 | 0.03 | 0.03 |
| 680 | 0.040 | −0.204 | −0.016 | 0.150 | 0.140 | 0.057 | 0.03 | 0.03 | 0.03 |
| 600 | 0.053 | −0.221 | −0.025 | 0.162 | 0.165 | 0.056 | 0.03 | 0.03 | 0.03 |
| 520 | 0.071 | −0.235 | −0.036 | 0.175 | 0.205 | 0.056 | 0.03 | 0.03 | 0.03 |
| 450 | 0.089 | −0.251 | −0.050 | 0.188 | 0.228 | 0.055 | 0.03 | 0.03 | 0.03 |
| 390 | 0.105 | −0.266 | −0.064 | 0.201 | 0.276 | 0.054 | 0.03 | 0.03 | 0.03 |
| 340 | 0.125 | −0.278 | −0.080 | 0.216 | 0.314 | 0.054 | 0.03 | 0.03 | 0.03 |
| 300 | 0.143 | −0.288 | −0.092 | 0.227 | 0.350 | 0.054 | 0.03 | 0.03 | 0.03 |
| 260 | 0.160 | −0.298 | −0.110 | 0.241 | 0.404 | 0.053 | 0.03 | 0.03 | 0.03 |
| 250 | 0.164 | −0.301 | −0.114 | 0.244 | 0.412 | 0.053 | 0.03 | 0.03 | 0.03 |
| 240 | 0.168 | −0.303 | −0.119 | 0.248 | 0.427 | 0.053 | 0.03 | 0.03 | 0.03 |
| 230 | 0.171 | −0.307 | −0.125 | 0.252 | 0.440 | 0.052 | 0.03 | 0.03 | 0.03 |
| 225 | 0.175 | −0.307 | −0.127 | 0.254 | 0.445 | 0.052 | 0.03 | 0.03 | 0.03 |
| 220 | 0.176 | −0.309 | −0.130 | 0.255 | 0.454 | 0.052 | 0.03 | 0.03 | 0.03 |
| 210 | 0.180 | −0.311 | −0.135 | 0.259 | 0.470 | 0.052 | 0.03 | 0.03 | 0.03 |
| 200 | 0.183 | −0.312 | −0.140 | 0.262 | 0.480 | 0.052 | 0.03 | 0.04 | 0.03 |
| 195 | 0.183 | −0.312 | −0.143 | 0.264 | 0.491 | 0.052 | 0.03 | 0.03 | 0.03 |
| 190 | 0.183 | −0.314 | −0.146 | 0.266 | 0.495 | 0.052 | 0.03 | 0.04 | 0.03 |
| 180 | 0.186 | −0.314 | −0.150 | 0.270 | 0.510 | 0.051 | 0.03 | 0.04 | 0.03 |
| 170 | 0.185 | −0.313 | −0.156 | 0.273 | 0.525 | 0.051 | 0.03 | 0.04 | 0.03 |
| 160 | 0.182 | −0.313 | −0.162 | 0.277 | 0.539 | 0.052 | 0.03 | 0.04 | 0.03 |
| 145 | 0.177 | −0.309 | −0.169 | 0.280 | 0.560 | 0.052 | 0.04 | 0.04 | 0.03 |
| 125 | 0.161 | −0.303 | −0.180 | 0.284 | 0.595 | 0.052 | 0.04 | 0.04 | 0.04 |
| 105 | 0.133 | −0.286 | −0.192 | 0.287 | 0.637 | 0.052 | 0.04 | 0.04 | 0.04 |
| 90 | 0.103 | −0.273 | −0.200 | 0.287 | 0.670 | 0.053 | 0.04 | 0.04 | 0.04 |
| 75 | 0.067 | −0.258 | −0.209 | 0.286 | 0.712 | 0.053 | 0.04 | 0.04 | 0.04 |
| 62 | 0.035 | −0.243 | −0.221 | 0.283 | 0.775 | 0.054 | 0.04 | 0.04 | 0.04 |
| 50 | 0.006 | −0.234 | −0.231 | 0.281 | 0.839 | 0.053 | 0.05 | 0.05 | 0.05 |
| 40 | −0.010 | −0.228 | −0.240 | 0.280 | 0.896 | 0.053 | 0.05 | 0.04 | 0.05 |

Order of Sc/Fe in those boxes. α is the Warren–Cowley parameter of a shell, with its number of neighbours: negative where unlike neighbours are commoner than by chance. The strongest wave's share of the occupations' variance, and the correlation beyond a quarter of the box along each axis (a root mean square), are near 0 without long-range order
| T (K) | α at 6.92 Å (1) | α at 7.12 Å (2) | Strongest wave | Far along a | Far along b | Far along c |
| --- | --- | --- | --- | --- | --- | --- |
| 40000 | −0.008 | −0.006 | 0.092 | 0.08 | 0.08 | 0.08 |
| 16000 | −0.003 | −0.007 | 0.090 | 0.08 | 0.08 | 0.08 |
| 9000 | −0.004 | −0.014 | 0.090 | 0.08 | 0.08 | 0.08 |
| 6000 | −0.005 | −0.010 | 0.092 | 0.08 | 0.07 | 0.08 |
| 4000 | 0.007 | −0.006 | 0.090 | 0.08 | 0.08 | 0.08 |
| 3000 | −0.007 | −0.005 | 0.090 | 0.07 | 0.08 | 0.08 |
| 2400 | −0.012 | −0.003 | 0.090 | 0.08 | 0.08 | 0.08 |
| 2000 | −0.010 | −0.005 | 0.089 | 0.07 | 0.08 | 0.08 |
| 1700 | −0.001 | −0.002 | 0.091 | 0.08 | 0.08 | 0.08 |
| 1450 | −0.001 | −0.009 | 0.092 | 0.08 | 0.09 | 0.08 |
| 1200 | 0.001 | −0.009 | 0.090 | 0.08 | 0.08 | 0.07 |
| 1050 | −0.004 | −0.007 | 0.091 | 0.08 | 0.08 | 0.08 |
| 900 | −0.008 | 0.000 | 0.091 | 0.08 | 0.08 | 0.08 |
| 780 | −0.005 | −0.008 | 0.091 | 0.08 | 0.08 | 0.08 |
| 680 | −0.004 | 0.003 | 0.090 | 0.08 | 0.08 | 0.08 |
| 600 | 0.008 | −0.009 | 0.090 | 0.08 | 0.08 | 0.08 |
| 520 | 0.001 | −0.006 | 0.090 | 0.08 | 0.08 | 0.08 |
| 450 | −0.009 | −0.006 | 0.089 | 0.08 | 0.08 | 0.08 |
| 390 | −0.008 | −0.004 | 0.091 | 0.08 | 0.08 | 0.08 |
| 340 | −0.003 | −0.008 | 0.090 | 0.08 | 0.08 | 0.08 |
| 300 | 0.001 | −0.010 | 0.091 | 0.08 | 0.08 | 0.08 |
| 260 | −0.005 | −0.007 | 0.091 | 0.08 | 0.08 | 0.08 |
| 250 | −0.006 | −0.007 | 0.091 | 0.08 | 0.08 | 0.08 |
| 240 | −0.007 | −0.004 | 0.091 | 0.08 | 0.08 | 0.08 |
| 230 | −0.007 | −0.004 | 0.091 | 0.08 | 0.08 | 0.08 |
| 225 | −0.008 | −0.005 | 0.090 | 0.08 | 0.08 | 0.08 |
| 220 | −0.007 | −0.006 | 0.091 | 0.08 | 0.08 | 0.08 |
| 210 | −0.008 | −0.005 | 0.091 | 0.08 | 0.08 | 0.08 |
| 200 | −0.006 | −0.005 | 0.091 | 0.08 | 0.08 | 0.08 |
| 195 | −0.003 | −0.006 | 0.090 | 0.08 | 0.08 | 0.08 |
| 190 | −0.004 | −0.005 | 0.090 | 0.08 | 0.08 | 0.08 |
| 180 | −0.008 | −0.005 | 0.090 | 0.08 | 0.08 | 0.08 |
| 170 | −0.008 | −0.008 | 0.091 | 0.08 | 0.08 | 0.08 |
| 160 | −0.003 | −0.005 | 0.090 | 0.08 | 0.08 | 0.08 |
| 145 | −0.007 | −0.004 | 0.091 | 0.08 | 0.08 | 0.08 |
| 125 | −0.011 | −0.006 | 0.090 | 0.08 | 0.08 | 0.08 |
| 105 | −0.008 | −0.006 | 0.091 | 0.08 | 0.08 | 0.08 |
| 90 | 0.004 | −0.004 | 0.090 | 0.08 | 0.08 | 0.08 |
| 75 | −0.009 | −0.004 | 0.091 | 0.08 | 0.07 | 0.08 |
| 62 | 0.027 | −0.004 | 0.092 | 0.07 | 0.08 | 0.08 |
| 50 | 0.013 | −0.007 | 0.089 | 0.09 | 0.08 | 0.09 |
| 40 | 0.002 | 0.001 | 0.091 | 0.08 | 0.06 | 0.09 |

The three sizes side by side, as 4×1×2 / 6×2×2 / 6×2×4 cells, with about 2667 / 984 / 214 kept sweeps at each temperature. A larger box whose energy stays above a smaller one's may have fallen out of equilibrium, and its entropy is then too high
| T (K) | Energy (meV/atom) | Heat capacity (k per shared site) | Strongest wave of Cl/Br |
| --- | --- | --- | --- |
| 40000 | 6.92 / 6.92 / 6.91 | 0.00 / 0.00 / 0.00 | 0.28 / 0.11 / 0.06 |
| 16000 | 6.80 / 6.79 / 6.81 | 0.00 / 0.00 / 0.00 | 0.28 / 0.11 / 0.06 |
| 9000 | 6.65 / 6.63 / 6.64 | 0.00 / 0.00 / 0.00 | 0.28 / 0.11 / 0.06 |
| 6000 | 6.48 / 6.49 / 6.49 | 0.00 / 0.00 / 0.00 | 0.28 / 0.11 / 0.06 |
| 4000 | 6.22 / 6.24 / 6.24 | 0.00 / 0.00 / 0.00 | 0.28 / 0.11 / 0.06 |
| 3000 | 5.99 / 5.99 / 5.99 | 0.01 / 0.01 / 0.01 | 0.28 / 0.11 / 0.06 |
| 2400 | 5.77 / 5.75 / 5.78 | 0.01 / 0.01 / 0.01 | 0.27 / 0.11 / 0.06 |
| 2000 | 5.55 / 5.56 / 5.55 | 0.01 / 0.01 / 0.01 | 0.28 / 0.11 / 0.06 |
| 1700 | 5.32 / 5.33 / 5.33 | 0.01 / 0.01 / 0.01 | 0.27 / 0.11 / 0.06 |
| 1450 | 5.08 / 5.08 / 5.09 | 0.02 / 0.02 / 0.02 | 0.27 / 0.11 / 0.06 |
| 1200 | 4.76 / 4.75 / 4.77 | 0.03 / 0.03 / 0.03 | 0.27 / 0.11 / 0.06 |
| 1050 | 4.52 / 4.51 / 4.54 | 0.03 / 0.03 / 0.03 | 0.27 / 0.11 / 0.06 |
| 900 | 4.21 / 4.21 / 4.22 | 0.04 / 0.04 / 0.04 | 0.27 / 0.10 / 0.06 |
| 780 | 3.91 / 3.92 / 3.91 | 0.05 / 0.05 / 0.05 | 0.27 / 0.10 / 0.06 |
| 680 | 3.60 / 3.62 / 3.62 | 0.06 / 0.06 / 0.06 | 0.27 / 0.10 / 0.06 |
| 600 | 3.32 / 3.34 / 3.34 | 0.06 / 0.07 / 0.06 | 0.26 / 0.10 / 0.06 |
| 520 | 3.00 / 3.02 / 3.01 | 0.08 / 0.08 / 0.07 | 0.26 / 0.10 / 0.06 |
| 450 | 2.67 / 2.68 / 2.68 | 0.09 / 0.09 / 0.09 | 0.25 / 0.10 / 0.06 |
| 390 | 2.35 / 2.36 / 2.36 | 0.10 / 0.10 / 0.11 | 0.25 / 0.10 / 0.05 |
| 340 | 2.05 / 2.05 / 2.05 | 0.11 / 0.11 / 0.11 | 0.25 / 0.10 / 0.05 |
| 300 | 1.77 / 1.79 / 1.80 | 0.12 / 0.12 / 0.12 | 0.24 / 0.10 / 0.05 |
| 260 | 1.50 / 1.51 / 1.51 | 0.13 / 0.13 / 0.13 | 0.24 / 0.10 / 0.05 |
| 250 | 1.42 / 1.43 / 1.44 | 0.12 / 0.13 / 0.13 | 0.24 / 0.10 / 0.05 |
| 240 | 1.35 / 1.36 / 1.37 | 0.13 / 0.13 / 0.13 | 0.23 / 0.09 / 0.05 |
| 230 | 1.28 / 1.28 / 1.29 | 0.13 / 0.13 / 0.13 | 0.23 / 0.09 / 0.05 |
| 225 | 1.24 / 1.25 / 1.25 | 0.13 / 0.13 / 0.13 | 0.23 / 0.09 / 0.05 |
| 220 | 1.20 / 1.21 / 1.21 | 0.13 / 0.13 / 0.13 | 0.23 / 0.09 / 0.05 |
| 210 | 1.13 / 1.14 / 1.14 | 0.13 / 0.13 / 0.13 | 0.23 / 0.09 / 0.05 |
| 200 | 1.05 / 1.06 / 1.06 | 0.13 / 0.13 / 0.13 | 0.23 / 0.09 / 0.05 |
| 195 | 1.01 / 1.02 / 1.02 | 0.13 / 0.13 / 0.13 | 0.23 / 0.09 / 0.05 |
| 190 | 0.97 / 0.99 / 0.98 | 0.13 / 0.13 / 0.13 | 0.23 / 0.09 / 0.05 |
| 180 | 0.90 / 0.91 / 0.91 | 0.13 / 0.13 / 0.13 | 0.22 / 0.09 / 0.05 |
| 170 | 0.82 / 0.83 / 0.83 | 0.13 / 0.13 / 0.13 | 0.23 / 0.09 / 0.05 |
| 160 | 0.75 / 0.76 / 0.76 | 0.13 / 0.13 / 0.13 | 0.22 / 0.09 / 0.05 |
| 145 | 0.64 / 0.65 / 0.65 | 0.12 / 0.12 / 0.12 | 0.22 / 0.09 / 0.05 |
| 125 | 0.51 / 0.51 / 0.52 | 0.11 / 0.11 / 0.11 | 0.22 / 0.09 / 0.05 |
| 105 | 0.38 / 0.38 / 0.39 | 0.10 / 0.11 / 0.11 | 0.22 / 0.09 / 0.05 |
| 90 | 0.29 / 0.30 / 0.30 | 0.10 / 0.10 / 0.10 | 0.22 / 0.09 / 0.05 |
| 75 | 0.21 / 0.21 / 0.22 | 0.10 / 0.10 / 0.09 | 0.22 / 0.09 / 0.05 |
| 62 | 0.13 / 0.14 / 0.14 | 0.09 / 0.09 / 0.08 | 0.22 / 0.09 / 0.05 |
| 50 | 0.08 / 0.08 / 0.08 | 0.09 / 0.08 / 0.07 | 0.21 / 0.09 / 0.05 |
| 40 | 0.02 / 0.04 / 0.04 | 0.07 / 0.07 / 0.07 | 0.20 / 0.09 / 0.05 |
